# A search for the voltage window for F2-1: YScAl16Hg2O28

Its self-consistent runs, the preliminary ones and those for corrections included. Energies and band edges depend on the cutoff and k-points, and different programs and functionals share no zero
| Program | Functional | Cutoff (eV) | Cell | Å³/atom | k-points | Energy (eV) | Pressure (GPa) | Largest force (eV/Å) |
| --- | --- | --- | --- | --- | --- | --- | --- | --- |
| VASP | r2scan+rvv10 (spin) | 500 | Al4O6 | 8.514 | 13 | −95.09788 |  | 0.0292 |
| VASP | r2scan+rvv10 | 600 | Al4O6 | 8.441 | 10 | −95.10422 | 0.030 | 0.0027 |
| VASP | r2scan+rvv10 | 600 | Al4O6 | 8.441 | 32 | −95.10554 | 0.064 | 0.0028 |
| VASP | r2scan+rvv10 (spin) | 500 | Hg4O4 | 16.745 | 16 | −221.33204 |  | 0.0650 |
| VASP | r2scan+rvv10 | 600 | Hg4O4 | 16.084 | 10 | −221.40338 | 0.040 | 0.0021 |
| VASP | r2scan+rvv10 | 600 | Hg4O4 | 16.084 | 36 | −221.39152 | 0.082 | 0.0040 |
| VASP | r2scan+rvv10 (spin) | 500 | Sc6Al2O12 | 11.014 | 6 | −239.67618 |  | 0.1189 |
| VASP | r2scan+rvv10 | 600 | Sc6Al2O12 | 10.898 | 6 | −239.73476 | 0.063 | 0.0097 |
| VASP | r2scan+rvv10 | 600 | Sc6Al2O12 | 10.898 | 20 | −239.73561 | 0.031 | 0.0108 |
| VASP | r2scan+rvv10 (spin) | 500 | Y12Al20O48 | 10.815 | 3 | −942.41381 |  | 0.0539 |
| VASP | r2scan+rvv10 | 600 | Y12Al20O48 | 10.757 | 3 | −942.42370 | 0.024 | 0.0019 |
| VASP | r2scan+rvv10 | 600 | Y12Al20O48 | 10.757 | 4 | −942.42467 | 0.025 | 0.0017 |
| VASP | r2scan+rvv10 (spin) | 500 | Sc1Al3 | 17.205 | 10 | −35.51812 |  | 0.0000 |
| VASP | r2scan+rvv10 | 600 | Sc1Al3 | 16.955 | 10 | −35.45157 | 0.114 | 0.0000 |
| VASP | r2scan+rvv10 | 600 | Sc1Al3 | 16.955 | 70 | −35.51518 | −0.018 | 0.0000 |
| VASP | r2scan+rvv10 (spin) | 500 | Li4Al20O32 | 8.805 | 4 | −518.84304 |  | 0.0491 |
| VASP | r2scan+rvv10 | 600 | Li4Al20O32 | 8.773 | 4 | −518.88930 | −0.031 | 0.0014 |
| VASP | r2scan+rvv10 | 600 | Li4Al20O32 | 8.773 | 8 | −518.88993 | −0.041 | 0.0016 |
